# The Hubbard U and Hund's J: Li4Fe2SnBr14, polymorph S20

The nominal charges in Li4Fe2SnBr14 are Li +1, Fe +3, Sn +4 and Br -1.

Size of each open shell's moment, and the gap on a 2×1×1 k-mesh, in polymorph S20 (VASP)
| Functional | Fe d, mean (μB) | Gap (eV) |
| --- | --- | --- |
| r²SCAN+U, U = 0 eV | 3.865 | 1.311 |
| r²SCAN+U, U = 2 eV | 3.973 | 1.844 |
| r²SCAN+U, U = 4 eV | 4.074 | 2.159 |
| r²SCAN+U, U = 6 eV | 4.172 | 2.368 |
| r²SCAN+U, U = 8 eV | 4.270 | 2.488 |
| r²SCAN+U, U = 10 eV | 4.367 | 2.506 |
| HSE06 | 3.995 | 2.514 |

U at which r²SCAN+U matches HSE06. The error is numerical only, from the spread among atoms and the printed digits. It leaves out the k-mesh, the runs' convergence, the straight-line interpolation, HSE06's own error and the choice of what to match
| Element | U by the moment (eV) | U by the gap (eV) |
| --- | --- | --- |
| Fe | 2.45 ± 0.02 | none |

Linear response of one atom's shell in r²SCAN (VASP)
| Atom | Atoms in the cell | Nearest image (Å) | Shift (eV) | Bare χ₀ (1/eV) | Screened χ (1/eV) | U from these (eV) | U from the energies (eV) |
| --- | --- | --- | --- | --- | --- | --- | --- |
| Fe (atom 9) | 42 | 6.52 | ±0.2 | 0.3225 | 0.0838 | 8.84 | 8.81 |
| Fe (atom 9) | 42 | 6.52 | ±0.1 | 0.3250 | 0.0830 | 8.97 | 8.78 |

U and Hund's J by linear response. U's error adds in quadrature the printed digits, counts against energies, the halved shift (by the energies) and any change of cell, and J's the digits, two ways of weighing the spins and any change of cell
| Atom | U (eV) | J (eV) |
| --- | --- | --- |
| Fe (atom 9) | 8.84 ± 0.06 | 1.11 ± 0.30 |

Size of each open shell's moment, and the gap on a 2×2×1 k-mesh, in state S90 of polymorph S90, on which the adopted U was fixed (VASP)
| Functional | Fe d, mean (μB) | Gap (eV) |
| --- | --- | --- |
| r²SCAN+U, U = 0 eV | 3.750 | 1.573 |
| r²SCAN+U, U = 2 eV | 3.885 | 2.005 |
| r²SCAN+U, U = 4 eV | 4.011 | 2.162 |
| r²SCAN+U, U = 6 eV | 4.131 | 2.213 |
| r²SCAN+U, U = 8 eV | 4.242 | 2.237 |
| r²SCAN+U, U = 10 eV | 4.346 | 2.253 |
| HSE06 | 3.899 | 2.782 |

U at which r²SCAN+U matches HSE06. The error is numerical only, from the spread among atoms and the printed digits. It leaves out the k-mesh, the runs' convergence, the straight-line interpolation, HSE06's own error and the choice of what to match
| Element | U by the moment (eV) | U by the gap (eV) |
| --- | --- | --- |
| Fe | 2.22 ± 0.02 | none |

U adopted for this crystal in VASP, from polymorph S90. Each other calculation states the U that it ran with
| Element | U (eV) | Fixed by |
| --- | --- | --- |
| Fe | 2.2 | HSE06's moment |

Limits and warnings
The open shells' moments start parallel. That need not be the lowest spin order, so gaps in another order or on another k-mesh will differ. There is no spin–orbit coupling, and the atoms are held where r²SCAN+rVV10 put them. The runs leave out rVV10. A U belongs to the projectors on which it acts, here those of VASP's Fe_sv_GW, and doesn't carry over to another code or another PAW file. Only the atoms named were shifted. Any other kind of site may answer differently, which the errors leave out. A matched U is a fit to HSE06, and the linear response's is a curvature of r²SCAN's energy, so the two need not agree, and neither's error covers their difference. The response is from one cell only, whose size is untested, for Fe (atom 9). The adopted U was fixed earlier, on state S90 of polymorph S90, and can differ from this state's.

Wall time and hardware
VASP, r²SCAN+U at U = 4 eV, begun from free atoms: 42 atoms, 2×1×1 k-mesh, 212 s with any restarts, on 60 CPU cores (Intel(R) Xeon(R) Processor)
VASP, r²SCAN+U, begun from another U's orbitals: 42 atoms, 2×1×1 k-mesh, 5 runs with a median of 132 s (123 to 151 s) with any restarts, on 60 CPU cores (Intel(R) Xeon(R) Processor)
VASP, HSE06, begun from r²SCAN+U's orbitals: 42 atoms, 2×1×1 k-mesh, 694 s with any restarts, on 32 CPU cores (Intel(R) Xeon(R) Processor)
VASP, r²SCAN's ground state, from free atoms: 42 atoms, 3×2×2 k-mesh, 1008 s with any restarts, on 60 CPU cores (AMD EPYC)
VASP, r²SCAN, with the density held, after shifting one atom's levels: 42 atoms, 3×2×2 k-mesh, 7 runs with a median of 195 s (160 to 199 s) with any restarts, on 60 CPU cores (AMD EPYC)
VASP, r²SCAN, self-consistent, after shifting one atom's levels: 42 atoms, 3×2×2 k-mesh, 6 runs with a median of 390 s (355 to 442 s) with any restarts, on 60 CPU cores (AMD EPYC)
